# Inelastic neutron scattering: Co12PbO19, polymorph S8

The nominal charges in Co12PbO19 are Co +3, Pb +2 and O -2.

Inelastic neutron scattering of polymorph S8: peaks of a powder's coherent one-phonon spectrum at 20 K, from the learned potential's phonons, averaged over Q from 2 to 10 1/Å
A peak is a bin, 1.20 meV wide, that stands over three combined standard errors above the dip between it and any higher one. The search starts after the first bin that lies wholly above 0.1 THz, and at most the ten highest are listed.
| Energy (meV) | THz | S (fm² per meV and atom) | Standard error of S over ten batches of directions |
| --- | --- | --- | --- |
| 9.0 | 2.18 | 0.0604 | ±0.0008 |
| 16.2 | 3.92 | 0.0211 | ±0.0007 |
| 21.0 | 5.08 | 0.0347 | ±0.0008 |
| 27.0 | 6.53 | 0.0223 | ±0.0004 |
| 33.0 | 7.98 | 0.0267 | ±0.0004 |
| 51.0 | 12.33 | 0.0227 | ±0.0003 |
| 64.2 | 15.52 | 0.0673 | ±0.0004 |
| 72.6 | 17.55 | 0.0538 | ±0.0005 |
| 82.2 | 19.87 | 0.0346 | ±0.0003 |
| 85.8 | 20.74 | 0.0299 | ±0.0003 |

Limits and warnings
The bars cover the sampling alone. Incoherent scattering, absorption, scattering by several phonons and the modes' widths are left out, as is which Q and E an instrument can reach.
For Pb in S8 47% of the rms force isn't harmonic at 600 K, so that element's motion is rough from there.
No separate long-range electric term is added to the phonons, so the splitting of longitudinal from transverse optical modes is missing at Γ and rough near it.
The potential has no spins, and magnetic scattering is left out.

Wall time and hardware
The phonons, the pair distributions and the neutron spectra together, in the learned potential, for S8 (64 atoms in the cell): 155 s on one H100 and 20 CPU cores, both shared with up to five other calculations.
